# The filling of voids for S1: LiSn2Pd2Cl9

Its self-consistent runs, the preliminary ones and those for corrections included. Energies and band edges depend on the cutoff and k-points, and different programs and functionals share no zero
| Program | Functional | Cutoff (eV) | Cell | Å³/atom | k-points | Energy (eV) | Pressure (GPa) | Largest force (eV/Å) |
| --- | --- | --- | --- | --- | --- | --- | --- | --- |
| VASP | r2scan+rvv10 (spin) | 500 | Li1Pd2Sn2Cl9 | 26.305 | 10 | −161.83044 |  | 0.0210 |
| VASP | r2scan+rvv10 | 600 | Li1Pd2Sn2Cl9 | 26.272 | 7 | −161.87607 | 0.002 | 0.0205 |
| VASP | r2scan+rvv10 (spin) | 500 | Li1Pd2Sn2Cl9H1 | 25.614 | 7 | −164.37852 |  | 2.9295 |
| VASP | r2scan+rvv10 (spin) | 600 | Li1Pd2Sn2Cl9H1 | 24.235 | 7 | −164.82274 | −0.029 | 0.0271 |
| VASP | r2scan+rvv10 (spin) | 600 | Li1Pd2Sn2Cl9H1 | 24.161 | 10 | −164.82356 | −0.008 | 0.0136 |
| VASP | r2scan+rvv10 (spin) | 600 | Li1Pd2Sn2Cl9H1 | 24.161 | 52 | −164.82369 | 0.069 | 0.0140 |
| VASP | r2scan+rvv10 (spin) | 500 | Li1Pd2Sn2Cl9H1 | 23.274 | 10 | −164.51325 |  | 0.7231 |
| VASP | r2scan+rvv10 (spin) | 600 | Li1Pd2Sn2Cl9H1 | 23.416 | 14 | −164.73191 | 0.018 | 0.0290 |
| VASP | r2scan+rvv10 (spin) | 600 | Li1Pd2Sn2Cl9H1 | 23.483 | 14 | −164.73345 | 0.013 | 0.0169 |
| VASP | r2scan+rvv10 (spin) | 500 | Li1Pd2Sn2Cl9H1 | 24.161 | 10 | −164.77546 |  | 0.0142 |
| VASP | r2scan+rvv10 (spin) | 600 | Li1Pd2Sn2Cl9H1 | 24.171 | 20 | −164.82391 | −0.007 | 0.0040 |
| VASP | r2scan+rvv10 (spin) | 600 | Li1Pd2Sn2Cl9H1 | 24.171 | 52 | −164.82389 | 0.060 | 0.0041 |
| VASP | r2scan+rvv10 | 500 | Li1Pd2Sn2Cl9H1 | 24.171 | 19 | −164.61114 |  | 0.1155 |
| VASP | r2scan+rvv10 (spin) | 500 | Li1Pd2Sn2Cl9H1 | 24.171 | 19 | −164.77550 |  | 0.0157 |
| VASP | r2scan+rvv10 (spin) | 500 | Li2Pd4Sn4Cl18H2 | 24.171 | 10 | −329.55885 |  | 0.0267 |
| VASP | r2scan+rvv10 (spin) | 500 | Li1Pd2Sn2Cl9H1 | 24.171 | 20 | −164.77565 |  | 0.0157 |
| VASP | r2scan+rvv10 (spin) | 500 | Li2Pd4Sn4Cl18H2 | 24.171 | 10 | −329.56180 |  | 0.0159 |
| VASP | r2scan+rvv10 (spin) | 500 | Li2Pd4Sn4Cl18H2 | 24.171 | 10 | −329.55535 |  | 0.0207 |
| VASP | r2scan+rvv10 (spin) | 500 | Li2Pd4Sn4Cl18H2 | 24.171 | 12 | −329.56171 |  | 0.0147 |
| VASP | r2scan+rvv10 (spin) | 600 | Li1Pd2Sn2Cl9H1 | 24.125 | 31 | −164.82381 | 0.002 | 0.0067 |
| VASP | r2scan+rvv10 (spin) | 600 | Li1Pd2Sn2Cl9H1 | 24.142 | 31 | −164.82382 | −0.001 | 0.0061 |
| VASP | r2scan+rvv10 (spin) | 600 | Li2Pd4Sn4Cl18H2 | 24.043 | 16 | −329.65740 | −0.005 | 0.0086 |
| VASP | r2scan+rvv10 (spin) | 500 | H2Cl2 | 20.032 | 18 | −20.77009 |  | 0.0315 |
| VASP | r2scan+rvv10 | 600 | H2Cl2 | 17.994 | 12 | −20.79738 | 0.004 | 0.0020 |
| VASP | r2scan+rvv10 | 600 | H2Cl2 | 17.994 | 62 | −20.79758 | 0.026 | 0.0016 |
| VASP | r2scan+rvv10 (spin) | 500 | Pd2Cl4 | 23.257 | 14 | −69.23004 |  | 0.0046 |
| VASP | r2scan+rvv10 | 600 | Pd2Cl4 | 21.706 | 14 | −69.29580 | −0.017 | 0.0032 |
| VASP | r2scan+rvv10 | 600 | Pd2Cl4 | 21.706 | 64 | −69.29589 | 0.092 | 0.0048 |
| VASP | r2scan+rvv10 | 600 | Pd2Cl4 | 21.706 | 52 | −69.29586 | 0.091 | 0.0048 |
| VASP | r2scan+rvv10 (spin) | 500 | Sn4Cl16 | 35.209 | 6 | −212.02109 |  | 0.0291 |
| VASP | r2scan+rvv10 | 600 | Sn4Cl16 | 30.026 | 4 | −212.37461 | −0.039 | 0.0073 |
| VASP | r2scan+rvv10 | 600 | Sn4Cl16 | 29.821 | 5 | −212.38299 | −0.001 | 0.0052 |
| VASP | r2scan+rvv10 | 600 | Sn4Cl16 | 29.821 | 14 | −212.38515 | 0.055 | 0.0047 |
| VASP | r2scan+rvv10 (spin) | 500 | Sn1Pd3 | 16.046 | 10 | −89.52990 |  | 0.0000 |
| VASP | r2scan+rvv10 | 600 | Sn1Pd3 | 15.871 | 10 | −89.56018 | 0.039 | 0.0000 |
| VASP | r2scan+rvv10 (spin) | 500 | Sn1Pd3 | 15.871 | 28 | −89.56654 |  | 0.0000 |
| VASP | r2scan+rvv10 | 500 | Sn1Pd3 | 15.871 | 28 | −89.56654 |  | 0.0000 |
| VASP | r2scan+rvv10 | 600 | Sn1Pd3 | 15.871 | 84 | −89.60040 | −0.164 | 0.0000 |
| VASP | r2scan+rvv10 (spin) | 500 | Sn1Li2Cl6 | 22.368 | 7 | −81.56321 |  | 0.0096 |
| VASP | r2scan+rvv10 | 600 | Sn1Li2Cl6 | 22.362 | 7 | −81.58458 | 0.012 | 0.0019 |
| VASP | r2scan+rvv10 | 600 | Sn1Li2Cl6 | 22.362 | 19 | −81.58543 | 0.081 | 0.0025 |
| VASP | r2scan+rvv10 (spin) | 600 | Li1Pd2Sn2Cl9H1 | 24.142 | 31 | −164.82382 | 0.057 | 0.0058 |
